# A search for the first reaction for S95: Fr5Hg

Its self-consistent runs, the preliminary ones and those for corrections included. Energies and band edges depend on the cutoff and k-points, and different programs and functionals share no zero
| Program | Functional | Cutoff (eV) | Cell | Å³/atom | k-points | Energy (eV) | Pressure (GPa) | Largest force (eV/Å) |
| --- | --- | --- | --- | --- | --- | --- | --- | --- |
| VASP | r2scan+rvv10 (spin) | 500 | Fr2Hg2 | 51.696 | 9 | −222.05722 |  | 0.0359 |
| VASP | r2scan+rvv10 (spin) | 600 | Fr2Hg2 | 48.499 | 13 | −222.12457 | 0.009 | 0.0180 |
| VASP | r2scan+rvv10 (spin) | 500 | Fr2Hg2 | 48.499 | 36 | −222.14881 |  | 0.0487 |
| VASP | r2scan+rvv10 | 500 | Fr2Hg2 | 48.499 | 36 | −222.14882 |  | 0.0493 |
| VASP | r2scan+rvv10 | 600 | Fr2Hg2 | 48.499 | 160 | −222.14703 | 0.008 | 0.0117 |
| VASP | r2scan+rvv10 (spin) | 500 | Fr5Hg6 | 49.144 | 8 | −604.28242 |  | 0.0349 |
| VASP | r2scan+rvv10 | 600 | Fr5Hg6 | 46.005 | 9 | −604.43339 | 0.008 | 0.0056 |
| VASP | r2scan+rvv10 (spin) | 500 | Fr5Hg6 | 46.005 | 18 | −604.28290 |  | 0.0284 |
| VASP | r2scan+rvv10 | 500 | Fr5Hg6 | 46.005 | 18 | −604.28290 |  | 0.0280 |
| VASP | r2scan+rvv10 | 600 | Fr5Hg6 | 46.005 | 33 | −604.29092 | 0.116 | 0.0209 |
| VASP | r2scan+rvv10 (spin) | 500 | Fr15Hg1 | 114.070 | 4 | −976.90122 |  | 0.0145 |
| VASP | r2scan+rvv10 (spin) | 600 | Fr15Hg1 | 103.283 | 4 | −977.01577 | −0.005 | 0.0201 |
| VASP | r2scan+rvv10 (spin) | 600 | Fr15Hg1 | 103.692 | 4 | −977.05297 | 0.003 | 0.0267 |
| VASP | r2scan+rvv10 | 500 | Fr15Hg1 | 103.692 | 6 | −977.13867 |  | 0.0252 |
| VASP | r2scan+rvv10 (spin) | 500 | Fr15Hg1 | 103.692 | 6 | −977.19253 |  | 0.0282 |
| VASP | r2scan+rvv10 (spin) | 600 | Fr15Hg1 | 103.692 | 8 | −977.17676 | 0.003 | 0.0297 |
| VASP | r2scan+rvv10 (spin) | 500 | Fr3Hg4 | 47.810 | 8 | −382.14844 |  | 0.0328 |
| VASP | r2scan+rvv10 | 600 | Fr3Hg4 | 45.212 | 9 | −382.14922 | −0.012 | 0.0159 |
| VASP | r2scan+rvv10 (spin) | 500 | Fr3Hg4 | 45.212 | 21 | −382.12985 |  | 0.0495 |
| VASP | r2scan+rvv10 | 500 | Fr3Hg4 | 45.212 | 21 | −382.12985 |  | 0.0496 |
| VASP | r2scan+rvv10 | 600 | Fr3Hg4 | 45.212 | 40 | −382.14958 | 0.086 | 0.0425 |
| VASP | r2scan+rvv10 (spin) | 500 | Fr12Hg1 | 111.004 | 3 | −791.44458 |  | 0.0209 |
| VASP | r2scan+rvv10 | 600 | Fr12Hg1 | 99.044 | 3 | −791.53409 | 0.007 | 0.0080 |
| VASP | r2scan+rvv10 | 600 | Fr12Hg1 | 99.044 | 7 | −791.51242 | −0.019 | 0.0100 |
| VASP | r2scan+rvv10 (spin) | 500 | Fr8Hg1 | 110.730 | 3 | −544.02886 |  | 0.0257 |
| VASP | r2scan+rvv10 (spin) | 600 | Fr8Hg1 | 96.955 | 6 | −544.09872 | 0.007 | 0.0029 |
| VASP | r2scan+rvv10 | 500 | Fr8Hg1 | 96.955 | 11 | −543.99184 |  | 0.0133 |
| VASP | r2scan+rvv10 (spin) | 500 | Fr8Hg1 | 96.955 | 11 | −544.03030 |  | 0.0153 |
| VASP | r2scan+rvv10 (spin) | 600 | Fr8Hg1 | 96.955 | 15 | −544.02910 | 0.024 | 0.0252 |
| VASP | r2scan+rvv10 (spin) | 600 | Fr8Hg1 | 96.955 | 15 | −544.06703 | −0.014 | 0.0175 |
| VASP | r2scan+rvv10 (spin) | 500 | Fr2Hg4 | 40.159 | 8 | −320.05220 |  | 0.0388 |
| VASP | r2scan+rvv10 | 600 | Fr2Hg4 | 37.866 | 11 | −320.15259 | 0.046 | 0.0025 |
| VASP | r2scan+rvv10 (spin) | 500 | Fr2Hg4 | 37.866 | 24 | −320.11385 |  | 0.0195 |
| VASP | r2scan+rvv10 | 500 | Fr2Hg4 | 37.866 | 24 | −320.11385 |  | 0.0193 |
| VASP | r2scan+rvv10 | 600 | Fr2Hg4 | 37.866 | 51 | −320.16029 | 0.068 | 0.0199 |
| VASP | r2scan+rvv10 (spin) | 500 | Fr6Hg1 | 102.794 | 4 | −420.64041 |  | 0.0206 |
| VASP | r2scan+rvv10 | 600 | Fr6Hg1 | 91.585 | 4 | −420.63710 | −0.001 | 0.0060 |
| VASP | r2scan+rvv10 | 600 | Fr6Hg1 | 91.585 | 18 | −420.56756 | −0.002 | 0.0065 |
| VASP | r2scan+rvv10 (spin) | 500 | Fr4Hg4 | 49.991 | 10 | −444.20758 |  | 0.1300 |
| VASP | r2scan+rvv10 | 600 | Fr4Hg4 | 47.710 | 14 | −444.27914 | 0.031 | 0.0191 |
| VASP | r2scan+rvv10 (spin) | 500 | Fr4Hg4 | 47.710 | 37 | −444.25839 |  | 0.0260 |
| VASP | r2scan+rvv10 | 500 | Fr4Hg4 | 47.710 | 37 | −444.25839 |  | 0.0268 |
| VASP | r2scan+rvv10 | 600 | Fr4Hg4 | 47.710 | 76 | −444.28886 | 0.039 | 0.0253 |
| VASP | r2scan+rvv10 (spin) | 500 | Fr4Hg6 | 43.491 | 8 | −542.12706 |  | 0.0375 |
| VASP | r2scan+rvv10 | 600 | Fr4Hg6 | 40.584 | 8 | −542.30122 | −0.005 | 0.0132 |
| VASP | r2scan+rvv10 | 600 | Fr4Hg6 | 40.957 | 10 | −542.19500 | −0.007 | 0.0071 |
| VASP | r2scan+rvv10 | 600 | Fr4Hg6 | 40.888 | 10 | −542.19518 | 0.007 | 0.0099 |
| VASP | r2scan+rvv10 (spin) | 500 | Fr4Hg6 | 40.888 | 18 | −542.08200 |  | 0.0376 |
| VASP | r2scan+rvv10 | 500 | Fr4Hg6 | 40.888 | 18 | −542.08200 |  | 0.0420 |
| VASP | r2scan+rvv10 | 600 | Fr4Hg6 | 40.888 | 34 | −542.12988 | 0.152 | 0.0350 |
| VASP | r2scan+rvv10 (spin) | 500 | Fr7Hg1 | 99.081 | 4 | −482.02816 |  | 0.0608 |
| VASP | r2scan+rvv10 (spin) | 600 | Fr7Hg1 | 92.888 | 4 | −482.12800 | 0.025 | 0.0172 |
| VASP | r2scan+rvv10 (spin) | 600 | Fr7Hg1 | 92.950 | 4 | −482.12788 | 0.025 | 0.0182 |
| VASP | r2scan+rvv10 | 500 | Fr7Hg1 | 92.950 | 8 | −482.11559 |  | 0.0265 |
| VASP | r2scan+rvv10 (spin) | 500 | Fr7Hg1 | 92.950 | 8 | −482.12687 |  | 0.0216 |
| VASP | r2scan+rvv10 (spin) | 600 | Fr7Hg1 | 92.950 | 12 | −482.13137 | 0.046 | 0.0231 |
| VASP | r2scan+rvv10 (spin) | 500 | Fr5Hg4 | 59.162 | 6 | −505.90488 |  | 0.1305 |
| VASP | r2scan+rvv10 | 600 | Fr5Hg4 | 52.276 | 9 | −506.11732 | 0.002 | 0.0236 |
| VASP | r2scan+rvv10 | 600 | Fr5Hg4 | 52.304 | 9 | −506.11770 | −0.001 | 0.0070 |
| VASP | r2scan+rvv10 (spin) | 500 | Fr5Hg4 | 52.304 | 18 | −506.11391 |  | 0.0322 |
| VASP | r2scan+rvv10 | 500 | Fr5Hg4 | 52.304 | 18 | −506.11391 |  | 0.0320 |
| VASP | r2scan+rvv10 | 600 | Fr5Hg4 | 52.304 | 36 | −506.13261 | 0.030 | 0.0203 |
| VASP | r2scan+rvv10 (spin) | 500 | Fr3Hg2 | 59.649 | 8 | −283.93413 |  | 0.1999 |
| VASP | r2scan+rvv10 | 600 | Fr3Hg2 | 54.178 | 11 | −284.00523 | −0.010 | 0.0056 |
| VASP | r2scan+rvv10 (spin) | 500 | Fr3Hg2 | 54.178 | 24 | −284.00164 |  | 0.0237 |
| VASP | r2scan+rvv10 | 500 | Fr3Hg2 | 54.178 | 24 | −284.00162 |  | 0.0242 |
| VASP | r2scan+rvv10 | 600 | Fr3Hg2 | 54.178 | 38 | −284.02448 | −0.010 | 0.0114 |
| VASP | r2scan+rvv10 (spin) | 500 | Hg10Fr12 | 56.712 | 4 | −1233.90533 |  | 0.1238 |
| VASP | r2scan+rvv10 | 600 | Hg10Fr12 | 51.625 | 6 | −1234.34666 | −0.011 | 0.0134 |
| VASP | r2scan+rvv10 (spin) | 500 | Hg10Fr12 | 51.625 | 12 | −1234.23675 |  | 0.0392 |
| VASP | r2scan+rvv10 | 500 | Hg10Fr12 | 51.625 | 12 | −1234.23675 |  | 0.0398 |
| VASP | r2scan+rvv10 | 600 | Hg10Fr12 | 51.625 | 12 | −1234.28630 | 0.009 | 0.0485 |
| VASP | r2scan+rvv10 (spin) | 500 | Fr4Hg2 | 72.724 | 10 | −345.94769 |  | 0.1156 |
| VASP | r2scan+rvv10 | 600 | Fr4Hg2 | 64.646 | 13 | −346.12334 | 0.015 | 0.0140 |
| VASP | r2scan+rvv10 | 600 | Fr4Hg2 | 64.510 | 13 | −346.12353 | 0.007 | 0.0133 |
| VASP | r2scan+rvv10 (spin) | 500 | Fr4Hg2 | 64.510 | 37 | −346.05691 |  | 0.0256 |
| VASP | r2scan+rvv10 | 500 | Fr4Hg2 | 64.510 | 37 | −346.05540 |  | 0.0254 |
| VASP | r2scan+rvv10 | 600 | Fr4Hg2 | 64.510 | 74 | −346.07453 | 0.051 | 0.0136 |
| VASP | r2scan+rvv10 (spin) | 500 | Fr2O1 | 36.724 | 8 | −132.99464 |  | 0.0525 |
| VASP | r2scan+rvv10 | 600 | Fr2O1 | 34.675 | 8 | −133.01993 | 0.070 | 0.0006 |
| VASP | r2scan+rvv10 | 600 | Fr2O1 | 34.675 | 28 | −133.02122 | 0.028 | 0.0036 |
| VASP | r2scan+rvv10 (spin) | 500 | Fr21O3 | 101.151 | 4 | −1327.85092 |  | 0.1559 |
| VASP | r2scan+rvv10 | 600 | Fr21O3 | 86.850 | 4 | −1327.84035 | −0.008 | 0.0391 |
| VASP | r2scan+rvv10 | 600 | Fr21O3 | 86.850 | 9 | −1327.92869 | 0.001 | 0.0546 |
| VASP | r2scan+rvv10 (spin) | 500 | Fr6O2 | 70.805 | 4 | −389.64771 |  | 0.1524 |
| VASP | r2scan+rvv10 (spin) | 600 | Fr6O2 | 58.564 | 6 | −389.88181 | 0.002 | 0.0016 |
| VASP | r2scan+rvv10 (spin) | 600 | Fr6O2 | 58.563 | 6 | −389.88180 | −0.000 | 0.0005 |
| VASP | r2scan+rvv10 (spin) | 600 | Fr6O2 | 58.699 | 6 | −389.88175 | −0.007 | 0.0061 |
| VASP | r2scan+rvv10 | 500 | Fr6O2 | 58.699 | 12 | −389.88430 |  | 0.0086 |
| VASP | r2scan+rvv10 (spin) | 500 | Fr6O2 | 58.699 | 12 | −389.88430 |  | 0.0103 |
| VASP | r2scan+rvv10 (spin) | 600 | Fr6O2 | 58.699 | 20 | −389.86692 | −0.032 | 0.0150 |
| VASP | r2scan+rvv10 (spin) | 500 | Fr44O12 | 77.233 | 2 | −2834.24591 |  | 0.1531 |
| VASP | r2scan+rvv10 (spin) | 500 | Fr4Hg2 | 80.019 | 7 | −345.79209 |  | 0.1066 |
| VASP | r2scan+rvv10 (spin) | 600 | Fr4Hg2 | 70.118 | 9 | −345.82592 | −0.013 | 0.0123 |
| VASP | r2scan+rvv10 (spin) | 600 | Fr4Hg2 | 69.569 | 9 | −345.82698 | −0.003 | 0.0120 |
| VASP | r2scan+rvv10 (spin) | 500 | Fr4Hg2 | 69.569 | 20 | −345.82169 |  | 0.0683 |
| VASP | r2scan+rvv10 | 500 | Fr4Hg2 | 69.569 | 20 | −345.81409 |  | 0.0553 |
| VASP | r2scan+rvv10 (spin) | 600 | Fr4Hg2 | 69.569 | 39 | −345.84952 | 0.019 | 0.0662 |
| VASP | r2scan+rvv10 (spin) | 500 | Fr18O4 | 81.388 | 3 | −1151.24124 |  | 0.1087 |
| VASP | r2scan+rvv10 (spin) | 600 | Fr18O4 | 71.662 | 4 | −1151.28400 | −0.005 | 0.0327 |
| VASP | r2scan+rvv10 (spin) | 600 | Fr18O4 | 71.930 | 4 | −1151.28531 | −0.013 | 0.0158 |
| VASP | r2scan+rvv10 | 600 | Fr18O4 | 71.930 | 15 | −1151.26138 | −0.005 | 0.0307 |
| VASP | r2scan+rvv10 (spin) | 500 | Fr24O4 | 91.914 | 2 | −1522.86013 |  | 0.1016 |
| VASP | r2scan+rvv10 (spin) | 600 | Fr24O4 | 80.777 | 3 | −1522.78771 | −0.007 | 0.0383 |
| VASP | r2scan+rvv10 | 600 | Fr24O4 | 80.777 | 10 | −1522.65503 | −0.006 | 0.0311 |
| VASP | r2scan+rvv10 (spin) | 500 | Fr8O2 | 90.492 | 4 | −513.15472 |  | 0.1205 |
| VASP | r2scan+rvv10 | 600 | Fr8O2 | 78.619 | 5 | −513.46478 | 0.004 | 0.0239 |
| VASP | r2scan+rvv10 | 600 | Fr8O2 | 77.091 | 8 | −513.28100 | 0.039 | 0.0364 |
| VASP | r2scan+rvv10 | 600 | Fr8O2 | 77.050 | 7 | −513.25449 | −0.008 | 0.0140 |
| VASP | r2scan+rvv10 | 600 | Fr8O2 | 77.050 | 18 | −513.25110 | −0.001 | 0.0231 |
| VASP | r2scan+rvv10 (spin) | 500 | Fr10O4 | 53.529 | 4 | −654.88805 |  | 0.2543 |
| VASP | r2scan+rvv10 | 600 | Fr10O4 | 47.214 | 4 | −655.11341 | −0.017 | 0.0248 |
| VASP | r2scan+rvv10 | 600 | Fr10O4 | 47.232 | 4 | −655.11201 | −0.035 | 0.0121 |
| VASP | r2scan+rvv10 | 600 | Fr10O4 | 47.232 | 13 | −655.06411 | −0.062 | 0.0391 |
| VASP | r2scan+rvv10 | 600 | Fr10O4 | 47.232 | 24 | −655.09109 | −0.052 | 0.0327 |
| VASP | r2scan+rvv10 (spin) | 500 | Fr2O1 | 36.915 | 12 | −132.99445 |  | 0.0085 |
| VASP | r2scan+rvv10 | 600 | Fr2O1 | 35.047 | 12 | −133.01317 | 0.004 | 0.0024 |
| VASP | r2scan+rvv10 | 600 | Fr2O1 | 35.047 | 31 | −133.01569 | −0.014 | 0.0032 |
| VASP | r2scan+rvv10 (spin) | 500 | Fr6Hg1O1 | 68.442 | 6 | −429.48351 |  | 0.0840 |
| VASP | r2scan+rvv10 (spin) | 600 | Fr6Hg1O1 | 62.966 | 8 | −429.50171 | 0.007 | 0.0268 |
| VASP | r2scan+rvv10 | 500 | Fr6Hg1O1 | 62.966 | 17 | −429.45128 |  | 0.0261 |
| VASP | r2scan+rvv10 (spin) | 500 | Fr6Hg1O1 | 62.966 | 17 | −429.47778 |  | 0.0256 |
| VASP | r2scan+rvv10 (spin) | 600 | Fr6Hg1O1 | 62.966 | 33 | −429.47289 | 0.007 | 0.0262 |
| VASP | r2scan+rvv10 (spin) | 600 | Fr6Hg1O1 | 62.966 | 33 | −429.47291 | 0.006 | 0.0261 |
| VASP | r2scan+rvv10 (spin) | 500 | Fr6Hg1O2 | 51.608 | 4 | −438.44231 |  | 0.0504 |
| VASP | r2scan+rvv10 (spin) | 600 | Fr6Hg1O2 | 49.087 | 7 | −438.51600 | 0.042 | 0.0217 |
| VASP | r2scan+rvv10 | 500 | Fr6Hg1O2 | 49.087 | 13 | −438.49993 |  | 0.0315 |
| VASP | r2scan+rvv10 (spin) | 500 | Fr6Hg1O2 | 49.087 | 13 | −438.51239 |  | 0.0251 |
| VASP | r2scan+rvv10 (spin) | 500 | Fr6Hg1O2 | 49.087 | 13 | −438.51240 |  | 0.0250 |
| VASP | r2scan+rvv10 (spin) | 600 | Fr6Hg1O2 | 49.087 | 19 | −438.49982 | 0.030 | 0.0282 |
| VASP | r2scan+rvv10 (spin) | 600 | Fr6Hg1O2 | 49.087 | 19 | −438.51547 | 0.033 | 0.0219 |
| VASP | r2scan+rvv10 (spin) | 500 | Fr4Hg2O1 | 46.173 | 7 | −354.63551 |  | 0.1043 |
| VASP | r2scan+rvv10 | 600 | Fr4Hg2O1 | 43.645 | 11 | −354.79250 | −0.057 | 0.0228 |
| VASP | r2scan+rvv10 | 600 | Fr4Hg2O1 | 43.645 | 50 | −354.75749 | −0.011 | 0.0389 |
